# A comparison of methods: Ba2Ge3Br16 (part 1 of 2)

The nominal charges in Ba2Ge3Br16 are Ba +2, Ge +4 and Br -1.

VASP's OUTCAR for polymorph S2, relaxed in r2SCAN+D3(BJ)
  FREE ENERGIE OF THE ION-ELECTRON SYSTEM (eV)
  ---------------------------------------------------
  free  energy   TOTEN  =      -672.82324699 eV
  energy  without entropy=     -672.82324699  energy(sigma->0) =     -672.82324699
 Edisp (eV)   -4.01709
  in kB      -0.11871    -0.08101    -0.07711    -0.00141     0.00687    -0.00875
  external pressure =       -0.09 kB  Pullay stress =        0.00 kB
 VOLUME and BASIS-vectors are now :
 -----------------------------------------------------------------------------
  energy-cutoff  :      600.00
  volume of cell :     1575.79
      direct lattice vectors                 reciprocal lattice vectors
     8.512694596  0.000417905  0.005595418     0.117463590  0.000004875  0.012211300
    -0.000861484  9.881333264  0.004342029    -0.000004997  0.101200899  0.000043769
    -1.947355715 -0.008197745 18.732111792    -0.000035086 -0.000023459  0.053380606
  length of vectors
     8.512696445  9.881334256 18.833063311     0.118096617  0.101200908  0.053380623

VASP's OUTCAR for polymorph S2, relaxed in r2SCAN+D4
  FREE ENERGIE OF THE ION-ELECTRON SYSTEM (eV)
  ---------------------------------------------------
  free  energy   TOTEN  =      -672.11746297 eV
  energy  without entropy=     -672.11746297  energy(sigma->0) =     -672.11746297
  Edisp (eV):   -3.26951
  in kB      -0.13589    -0.11785    -0.09391    -0.00723    -0.00081    -0.00939
  external pressure =       -0.12 kB  Pullay stress =        0.00 kB
 VOLUME and BASIS-vectors are now :
 -----------------------------------------------------------------------------
  energy-cutoff  :      600.00
  volume of cell :     1592.28
      direct lattice vectors                 reciprocal lattice vectors
     8.538854528  0.001205449  0.006575030     0.117102378 -0.000004118  0.012141705
     0.000051691  9.908131253  0.002861890    -0.000014293  0.100927189  0.000058666
    -1.951226764 -0.011215223 18.818876160    -0.000040912 -0.000015347  0.053133885
  length of vectors
     8.538857145  9.908131667 18.919765104     0.117730149  0.100927207  0.053133903

VASP's OUTCAR for polymorph S2, relaxed in r2SCAN+rVV10
  FREE ENERGIE OF THE ION-ELECTRON SYSTEM (eV)
  ---------------------------------------------------
  free  energy   TOTEN  =      -657.14060217 eV
  energy  without entropy=     -657.14060217  energy(sigma->0) =     -657.14060217
  in kB      -0.38358    -0.39187    -0.49902     0.00516     0.00964    -0.00444
  external pressure =       -0.42 kB  Pullay stress =        0.00 kB
 VOLUME and BASIS-vectors are now :
 -----------------------------------------------------------------------------
  energy-cutoff  :      600.00
  volume of cell :     1550.83
      direct lattice vectors                 reciprocal lattice vectors
     8.461977153  0.002766522 -0.016271393     0.118199042  0.000056557  0.012153213
    -0.004565546  9.856379091 -0.001465010    -0.000033028  0.101457132  0.000073577
    -1.912216639 -0.014109683 18.597796255     0.000103411  0.000008042  0.053780450
  length of vectors
     8.461993250  9.856380258 18.695849729     0.118822209  0.101457164  0.053780550

VASP's OUTCAR for polymorph S1, relaxed in r2SCAN+D3(BJ)
  FREE ENERGIE OF THE ION-ELECTRON SYSTEM (eV)
  ---------------------------------------------------
  free  energy   TOTEN  =      -672.89888222 eV
  energy  without entropy=     -672.89888222  energy(sigma->0) =     -672.89888222
 Edisp (eV)   -4.18264
  in kB      -0.14352    -0.14990    -0.06500    -0.00006    -0.00056     0.00851
  external pressure =       -0.12 kB  Pullay stress =        0.00 kB
 VOLUME and BASIS-vectors are now :
 -----------------------------------------------------------------------------
  energy-cutoff  :      600.00
  volume of cell :     1516.67
      direct lattice vectors                 reciprocal lattice vectors
     8.253534594 -0.000228564 -0.003477405     0.121168295  0.000027596  0.019182260
    -0.000855033  8.339149653 -0.006595947     0.000008063  0.119925207  0.011255773
    -3.488529187 -2.068263306 22.038915827     0.000019121  0.000035896  0.045380678
  length of vectors
     8.253535330  8.339152305 22.408957134     0.122677282  0.120452264  0.045380696

VASP's OUTCAR for polymorph S1, relaxed in r2SCAN+D4
  FREE ENERGIE OF THE ION-ELECTRON SYSTEM (eV)
  ---------------------------------------------------
  free  energy   TOTEN  =      -672.14578045 eV
  energy  without entropy=     -672.14578045  energy(sigma->0) =     -672.14578045
  Edisp (eV):   -3.37269
  in kB      -0.62348    -0.58501    -0.57703     0.01606    -0.05256    -0.00559
  external pressure =       -0.60 kB  Pullay stress =        0.00 kB
 VOLUME and BASIS-vectors are now :
 -----------------------------------------------------------------------------
  energy-cutoff  :      600.00
  volume of cell :     1539.96
      direct lattice vectors                 reciprocal lattice vectors
     8.275790065 -0.002589749 -0.004962295     0.120845841  0.000060447  0.019073813
    -0.003238343  8.387273137 -0.006062905     0.000044011  0.119236355  0.011171509
    -3.501275384 -2.077698078 22.189593967     0.000027037  0.000032593  0.045073487
  length of vectors
     8.275791958  8.387275954 22.560005298     0.122341862  0.119758560  0.045073507

VASP's OUTCAR for polymorph S1, relaxed in r2SCAN+rVV10
  FREE ENERGIE OF THE ION-ELECTRON SYSTEM (eV)
  ---------------------------------------------------
  free  energy   TOTEN  =      -657.29664113 eV
  energy  without entropy=     -657.29664113  energy(sigma->0) =     -657.29664113
  in kB      -0.40255    -0.40730    -0.34298    -0.00740     0.02847    -0.09208
  external pressure =       -0.38 kB  Pullay stress =        0.00 kB
 VOLUME and BASIS-vectors are now :
 -----------------------------------------------------------------------------
  energy-cutoff  :      600.00
  volume of cell :     1497.23
      direct lattice vectors                 reciprocal lattice vectors
     8.232747252 -0.001863450 -0.029384635     0.121395879 -0.000012664 -0.019683205
     0.001265221  8.304073068  0.002460506    -0.000012698  0.120426151 -0.011194453
     3.549202654  2.035049136 21.888346181     0.000162973 -0.000013554  0.045661246
  length of vectors
     8.232799903  8.304073529 22.267419316     0.122981252  0.120945334  0.045661539

VASP's OUTCAR for polymorph S4, relaxed in r2SCAN+D3(BJ)
  FREE ENERGIE OF THE ION-ELECTRON SYSTEM (eV)
  ---------------------------------------------------
  free  energy   TOTEN  =      -672.72338594 eV
  energy  without entropy=     -672.72338594  energy(sigma->0) =     -672.72338594
 Edisp (eV)   -3.99812
  in kB      -0.51125    -0.52277    -0.52221     0.00963     0.02560    -0.00857
  external pressure =       -0.52 kB  Pullay stress =        0.00 kB
 VOLUME and BASIS-vectors are now :
 -----------------------------------------------------------------------------
  energy-cutoff  :      600.00
  volume of cell :     1583.13
      direct lattice vectors                 reciprocal lattice vectors
     8.479286009  0.003175796  0.004561373     0.117943114 -0.000819951 -0.015519571
     0.070215044  9.916557775  0.009683599    -0.000030216  0.100855377 -0.014049921
     2.496211032  2.624140855 18.831656377    -0.000028552 -0.000051663  0.053113057
  length of vectors
     8.479287830  9.916811082 19.176768931     0.118962631  0.101829310  0.053113090

VASP's OUTCAR for polymorph S4, relaxed in r2SCAN+D4
  FREE ENERGIE OF THE ION-ELECTRON SYSTEM (eV)
  ---------------------------------------------------
  free  energy   TOTEN  =      -672.01842558 eV
  energy  without entropy=     -672.01842558  energy(sigma->0) =     -672.01842558
  Edisp (eV):   -3.24265
  in kB      -0.56210    -0.57369    -0.49735     0.00581     0.03536    -0.02815
  external pressure =       -0.54 kB  Pullay stress =        0.00 kB
 VOLUME and BASIS-vectors are now :
 -----------------------------------------------------------------------------
  energy-cutoff  :      600.00
  volume of cell :     1605.45
      direct lattice vectors                 reciprocal lattice vectors
     8.517015836 -0.000344780  0.005848747     0.117422590 -0.000760393 -0.015442384
     0.066383567  9.950942542  0.014784066     0.000013693  0.100513724 -0.014015343
     2.509038165  2.641772784 18.948432949    -0.000036255 -0.000078189  0.052790514
  length of vectors
     8.517017851  9.951174946 19.295526611     0.118436101  0.101486151  0.052790585

VASP's OUTCAR for polymorph S4, relaxed in r2SCAN+rVV10
  FREE ENERGIE OF THE ION-ELECTRON SYSTEM (eV)
  ---------------------------------------------------
  free  energy   TOTEN  =      -657.03439975 eV
  energy  without entropy=     -657.03439975  energy(sigma->0) =     -657.03439975
  in kB      -0.55463    -0.45202    -0.33509     0.05581    -0.04480     0.00076
  external pressure =       -0.45 kB  Pullay stress =        0.00 kB
 VOLUME and BASIS-vectors are now :
 -----------------------------------------------------------------------------
  energy-cutoff  :      600.00
  volume of cell :     1555.59
      direct lattice vectors                 reciprocal lattice vectors
     8.428021785  0.003812327 -0.010552230     0.118632453 -0.000748688 -0.015727028
     0.061613526  9.880615318 -0.005603842    -0.000063454  0.101200660 -0.014118803
     2.492305940  2.607093249 18.675903724     0.000067010  0.000029943  0.053531810
  length of vectors
     8.428029253  9.880809010 19.020985885     0.119672716  0.102180811  0.053531860

VASP's OUTCAR for polymorph S5, relaxed in r2SCAN+D3(BJ)
  FREE ENERGIE OF THE ION-ELECTRON SYSTEM (eV)
  ---------------------------------------------------
  free  energy   TOTEN  =      -672.69545666 eV
  energy  without entropy=     -672.69545666  energy(sigma->0) =     -672.69545666
 Edisp (eV)   -4.00820
  in kB      -0.21716    -0.13305    -0.12125     0.00208     0.01813     0.01294
  external pressure =       -0.16 kB  Pullay stress =        0.00 kB
 VOLUME and BASIS-vectors are now :
 -----------------------------------------------------------------------------
  energy-cutoff  :      600.00
  volume of cell :     1580.13
      direct lattice vectors                 reciprocal lattice vectors
     8.358667793 -0.001569157  0.004208502     0.119645353 -0.000158733 -0.018060642
     0.012891219 10.056551544 -0.002986084     0.000025538  0.099433579 -0.013648148
     2.841076634  2.579526249 18.798454460    -0.000026782  0.000015830  0.053197738
  length of vectors
     8.358669000 10.056560249 19.186129422     0.121000919  0.100365877  0.053197747

VASP's OUTCAR for polymorph S5, relaxed in r2SCAN+D4
  FREE ENERGIE OF THE ION-ELECTRON SYSTEM (eV)
  ---------------------------------------------------
  free  energy   TOTEN  =      -671.99073531 eV
  energy  without entropy=     -671.99073531  energy(sigma->0) =     -671.99073531
  Edisp (eV):   -3.24265
  in kB      -0.58012    -0.55921    -0.46069    -0.01713     0.01597     0.03035
  external pressure =       -0.53 kB  Pullay stress =        0.00 kB
 VOLUME and BASIS-vectors are now :
 -----------------------------------------------------------------------------
  energy-cutoff  :      600.00
  volume of cell :     1606.66
      direct lattice vectors                 reciprocal lattice vectors
     8.410591404  0.000033581 -0.004441723     0.118888312 -0.000148981 -0.017783121
     0.013433519 10.090144893  0.005277193    -0.000007560  0.099113709 -0.013565348
     2.835064597  2.591372569 18.931996346     0.000027895 -0.000027662  0.052820240
  length of vectors
     8.410592577 10.090155216 19.317693669     0.120211033  0.100037723  0.052820255

VASP's OUTCAR for polymorph S5, relaxed in r2SCAN+rVV10
  FREE ENERGIE OF THE ION-ELECTRON SYSTEM (eV)
  ---------------------------------------------------
  free  energy   TOTEN  =      -657.00241695 eV
  energy  without entropy=     -657.00241695  energy(sigma->0) =     -657.00241695
  in kB      -0.42024    -0.27437    -0.33134     0.00717     0.00131     0.08568
  external pressure =       -0.34 kB  Pullay stress =        0.00 kB
 VOLUME and BASIS-vectors are now :
 -----------------------------------------------------------------------------
  energy-cutoff  :      600.00
  volume of cell :     1559.82
      direct lattice vectors                 reciprocal lattice vectors
     8.318586986 -0.000292476  0.007548693     0.120229020 -0.000149865 -0.017963874
     0.013592186 10.030312334  0.007291447     0.000015859  0.099707667 -0.013613305
     2.797036703  2.552539766 18.698775768    -0.000048543 -0.000038820  0.053491997
  length of vectors
     8.318590417 10.030324194 19.078340829     0.121563730  0.100632705  0.053492033

VASP's OUTCAR for polymorph S6, relaxed in r2SCAN+D3(BJ)
  FREE ENERGIE OF THE ION-ELECTRON SYSTEM (eV)
  ---------------------------------------------------
  free  energy   TOTEN  =      -672.68243280 eV
  energy  without entropy=     -672.68243280  energy(sigma->0) =     -672.68243280
 Edisp (eV)   -4.00856
  in kB      -0.53947    -0.41933    -0.40542     0.02025    -0.01519    -0.02570
  external pressure =       -0.45 kB  Pullay stress =        0.00 kB
 VOLUME and BASIS-vectors are now :
 -----------------------------------------------------------------------------
  energy-cutoff  :      600.00
  volume of cell :     1579.61
      direct lattice vectors                 reciprocal lattice vectors
     8.322916086  0.000000000  0.000000000     0.120150196 -0.001626942 -0.008008301
     0.136171306 10.056293058 -0.000000000     0.000000000  0.099440221 -0.020669721
     1.311035449  3.922908730 18.872770809     0.000000000  0.000000000  0.052986390
  length of vectors
     8.322916086 10.057214957 19.320701459     0.120427777  0.101565717  0.052986390

VASP's OUTCAR for polymorph S6, relaxed in r2SCAN+D4
  FREE ENERGIE OF THE ION-ELECTRON SYSTEM (eV)
  ---------------------------------------------------
  free  energy   TOTEN  =      -671.97536949 eV
  energy  without entropy=     -671.97536949  energy(sigma->0) =     -671.97536949
  Edisp (eV):   -3.25471
  in kB      -0.57126    -0.44058    -0.37732     0.02078    -0.02395    -0.03713
  external pressure =       -0.46 kB  Pullay stress =        0.00 kB
 VOLUME and BASIS-vectors are now :
 -----------------------------------------------------------------------------
  energy-cutoff  :      600.00
  volume of cell :     1599.99
      direct lattice vectors                 reciprocal lattice vectors
     8.358837565 -0.000000000  0.000000000     0.119633860 -0.001511987 -0.007987157
     0.127457239 10.084879085 -0.000000000     0.000000000  0.099158353 -0.020528395
     1.316843359  3.929402391 18.980201750     0.000000000  0.000000000  0.052686479
  length of vectors
     8.358837565 10.085684484 19.427360553     0.119909721  0.101261019  0.052686479

VASP's OUTCAR for polymorph S6, relaxed in r2SCAN+rVV10
  FREE ENERGIE OF THE ION-ELECTRON SYSTEM (eV)
  ---------------------------------------------------
  free  energy   TOTEN  =      -656.99937074 eV
  energy  without entropy=     -656.99937074  energy(sigma->0) =     -656.99937074
  in kB      -0.54127    -0.29794    -0.41552     0.02700     0.02702    -0.09103
  external pressure =       -0.42 kB  Pullay stress =        0.00 kB
 VOLUME and BASIS-vectors are now :
 -----------------------------------------------------------------------------
  energy-cutoff  :      600.00
  volume of cell :     1552.65
      direct lattice vectors                 reciprocal lattice vectors
     8.262786458  0.005913817 -0.011263115     0.121014491 -0.001586400 -0.008211582
     0.130616184 10.024001054 -0.011644780    -0.000099857  0.099737599 -0.020888386
     1.323077131  3.926059918 18.739775594     0.000072671  0.000061023  0.053344517
  length of vectors
     8.262796251 10.024858768 19.192281493     0.121303148  0.101901538  0.053344601

VASP's OUTCAR for polymorph S32, relaxed in r2SCAN+D3(BJ)
  FREE ENERGIE OF THE ION-ELECTRON SYSTEM (eV)
  ---------------------------------------------------
  free  energy   TOTEN  =      -672.60886952 eV
  energy  without entropy=     -672.60886952  energy(sigma->0) =     -672.60886952
 Edisp (eV)   -3.86879
  in kB      -0.05461    -0.03741    -0.02584    -0.01404     0.00232    -0.00042
  external pressure =       -0.04 kB  Pullay stress =        0.00 kB
 VOLUME and BASIS-vectors are now :
 -----------------------------------------------------------------------------
  energy-cutoff  :      600.00
  volume of cell :     1629.11
      direct lattice vectors                 reciprocal lattice vectors
     8.267939476  0.003379207 -0.001990982     0.120943714 -0.000082661 -0.022587145
     0.006164646  9.957947135 -0.003433769    -0.000045007  0.100416654 -0.016467590
     3.697245391  3.246277070 19.785159025     0.000012163  0.000017419  0.050537804
  length of vectors
     8.267940406  9.957949635 20.387752597     0.123034824  0.101757987  0.050537808

VASP's OUTCAR for polymorph S32, relaxed in r2SCAN+D4
  FREE ENERGIE OF THE ION-ELECTRON SYSTEM (eV)
  ---------------------------------------------------
  free  energy   TOTEN  =      -671.92931466 eV
  energy  without entropy=     -671.92931466  energy(sigma->0) =     -671.92931466
  Edisp (eV):   -3.12766
  in kB      -0.66193    -0.56411    -0.59990     0.01552    -0.01923    -0.01936
  external pressure =       -0.61 kB  Pullay stress =        0.00 kB
 VOLUME and BASIS-vectors are now :
 -----------------------------------------------------------------------------
  energy-cutoff  :      600.00
  volume of cell :     1657.46
      direct lattice vectors                 reciprocal lattice vectors
     8.322038063  0.003425499  0.001163242     0.120166044 -0.000070898 -0.022476138
     0.006234129  9.995548420  0.001800362    -0.000038888  0.100047515 -0.016405647
     3.729027424  3.268967795 19.926497557    -0.000007011 -0.000009035  0.050187228
  length of vectors
     8.322038850  9.995550526 20.534290853     0.122249989  0.101383687  0.050187230

VASP's OUTCAR for polymorph S32, relaxed in r2SCAN+rVV10
  FREE ENERGIE OF THE ION-ELECTRON SYSTEM (eV)
  ---------------------------------------------------
  free  energy   TOTEN  =      -656.90033537 eV
  energy  without entropy=     -656.90033537  energy(sigma->0) =     -656.90033537
  in kB      -0.43633    -0.26606    -0.38781     0.02495    -0.04752     0.02261
  external pressure =       -0.36 kB  Pullay stress =        0.00 kB
 VOLUME and BASIS-vectors are now :
 -----------------------------------------------------------------------------
  energy-cutoff  :      600.00
  volume of cell :     1608.30
      direct lattice vectors                 reciprocal lattice vectors
     8.230146032 -0.001717894  0.012292112     0.121538174 -0.000055833 -0.022536200
     0.004155915  9.920159351 -0.002164041     0.000045831  0.100801192 -0.016598210
     3.655021879  3.242784121 19.703571320    -0.000075817  0.000011106  0.050764457
  length of vectors
     8.230155390  9.920160457 20.300383163     0.123609916  0.102158617  0.050764515

VASP's OUTCAR for polymorph S56, relaxed in r2SCAN+D3(BJ)
  FREE ENERGIE OF THE ION-ELECTRON SYSTEM (eV)
  ---------------------------------------------------
  free  energy   TOTEN  =      -672.59647133 eV
  energy  without entropy=     -672.59647133  energy(sigma->0) =     -672.59647133
 Edisp (eV)   -3.86945
  in kB      -0.43162    -0.44411    -0.31506    -0.01275     0.00912     0.01726
  external pressure =       -0.40 kB  Pullay stress =        0.00 kB
 VOLUME and BASIS-vectors are now :
 -----------------------------------------------------------------------------
  energy-cutoff  :      600.00
  volume of cell :     1628.00
      direct lattice vectors                 reciprocal lattice vectors
     8.482334192  0.002367776  0.002013676     0.117889308  0.001371410  0.010054525
    -0.113681651  9.765527497  0.000925377    -0.000034139  0.102398408  0.023400598
    -1.623889124 -4.491687520 19.652754439    -0.000012078 -0.000004962  0.050881321
  length of vectors
     8.482334761  9.766189209 20.224812229     0.118325243  0.105038198  0.050881322

VASP's OUTCAR for polymorph S56, relaxed in r2SCAN+D4
  FREE ENERGIE OF THE ION-ELECTRON SYSTEM (eV)
  ---------------------------------------------------
  free  energy   TOTEN  =      -671.91648281 eV
  energy  without entropy=     -671.91648281  energy(sigma->0) =     -671.91648281
  Edisp (eV):   -3.14270
  in kB      -0.54823    -0.58902    -0.41485    -0.01087     0.00800     0.02905
  external pressure =       -0.52 kB  Pullay stress =        0.00 kB
 VOLUME and BASIS-vectors are now :
 -----------------------------------------------------------------------------
  energy-cutoff  :      600.00
  volume of cell :     1649.42
      direct lattice vectors                 reciprocal lattice vectors
     8.518980680  0.008085604  0.005226502     0.117377602  0.001289336  0.009958905
    -0.107592295  9.800662283 -0.000744749    -0.000111137  0.102034471  0.023296979
    -1.626520531 -4.512248622 19.754670271    -0.000031059  0.000003506  0.050619185
  length of vectors
     8.518986121  9.801252871 20.328624011     0.117806382  0.104660379  0.050619194

VASP's OUTCAR for polymorph S56, relaxed in r2SCAN+rVV10
  FREE ENERGIE OF THE ION-ELECTRON SYSTEM (eV)
  ---------------------------------------------------
  free  energy   TOTEN  =      -656.89031039 eV
  energy  without entropy=     -656.89031039  energy(sigma->0) =     -656.89031039
  in kB      -0.34867    -0.46414    -0.36538    -0.00178     0.05250    -0.01413
  external pressure =       -0.39 kB  Pullay stress =        0.00 kB
 VOLUME and BASIS-vectors are now :
 -----------------------------------------------------------------------------
  energy-cutoff  :      600.00
  volume of cell :     1600.82
      direct lattice vectors                 reciprocal lattice vectors
     8.435348791 -0.001893119  0.005348575     0.118542566  0.001379958  0.010230899
    -0.113587416  9.725448097  0.004323192     0.000008094  0.102812618  0.023625337
    -1.631655962 -4.483132640 19.510232522    -0.000032499 -0.000023160  0.051247116
  length of vectors
     8.435350700  9.726112352 20.085067899     0.118991242  0.105492137  0.051247131

VASP's OUTCAR for polymorph S7, relaxed in r2SCAN+D3(BJ)
  FREE ENERGIE OF THE ION-ELECTRON SYSTEM (eV)
  ---------------------------------------------------
  free  energy   TOTEN  =      -672.72518694 eV
  energy  without entropy=     -672.72518694  energy(sigma->0) =     -672.72518694
 Edisp (eV)   -4.16543
  in kB       0.18223     0.22186     0.14023     0.02783    -0.05525     0.02043
  external pressure =        0.18 kB  Pullay stress =        0.00 kB
 VOLUME and BASIS-vectors are now :
 -----------------------------------------------------------------------------
  energy-cutoff  :      600.00
  volume of cell :     1526.15
      direct lattice vectors                 reciprocal lattice vectors
     9.895390407  0.021840647  0.027087349     0.101220136 -0.056919878 -0.013644641
     4.909129645  8.734598899 -0.019753896    -0.000268463  0.114650843  0.005629799
     1.898408396 -0.864083100 17.687579142    -0.000155312  0.000215214  0.056564033
  length of vectors
     9.895451584 10.019638816 17.810138965     0.116925466  0.114789296  0.056564655

VASP's OUTCAR for polymorph S7, relaxed in r2SCAN+D4
  FREE ENERGIE OF THE ION-ELECTRON SYSTEM (eV)
  ---------------------------------------------------
  free  energy   TOTEN  =      -671.98864767 eV
  energy  without entropy=     -671.98864767  energy(sigma->0) =     -671.98864767
  Edisp (eV):   -3.36569
  in kB      -0.48464    -0.53249    -0.50497     0.03173    -0.08181     0.03858
  external pressure =       -0.51 kB  Pullay stress =        0.00 kB
 VOLUME and BASIS-vectors are now :
 -----------------------------------------------------------------------------
  energy-cutoff  :      600.00
  volume of cell :     1550.95
      direct lattice vectors                 reciprocal lattice vectors
     9.930398739  0.012225523  0.015567715     0.100791368 -0.056559114 -0.013297140
     4.917936062  8.765861642 -0.007811357    -0.000148942  0.114167247  0.005351055
     1.885100072 -0.833419178 17.833855501    -0.000088049  0.000099378  0.056087076
  length of vectors
     9.930418467 10.051193285 17.952565049     0.116338502  0.114292678  0.056087233

VASP's OUTCAR for polymorph S7, relaxed in r2SCAN+rVV10
  FREE ENERGIE OF THE ION-ELECTRON SYSTEM (eV)
  ---------------------------------------------------
  free  energy   TOTEN  =      -657.07904971 eV
  energy  without entropy=     -657.07904971  energy(sigma->0) =     -657.07904971
  in kB      -0.14034    -0.28835    -0.26362     0.02981    -0.15525     0.06530
  external pressure =       -0.23 kB  Pullay stress =        0.00 kB
 VOLUME and BASIS-vectors are now :
 -----------------------------------------------------------------------------
  energy-cutoff  :      600.00
  volume of cell :     1507.29
      direct lattice vectors                 reciprocal lattice vectors
     9.838893542 -0.010336698  0.008120388     0.101588273 -0.056996690 -0.012974721
     4.871066646  8.685587253 -0.015913967     0.000116818  0.115076808  0.004944570
     1.825732215 -0.759413584 17.630979756    -0.000046684  0.000130121  0.056728784
  length of vectors
     9.838902323  9.958261367 17.741517812     0.117205560  0.115183046  0.056728953
